# Local structure and the atoms' vibrations: Fe5Pd4O2F14, polymorph S3

The nominal charges in Fe5Pd4O2F14 are Fe +2, Pd +2, O -2 and F -1.

Local structure and the atoms' vibrations of polymorph S3: near contacts, from the learned potential's harmonic phonons
| Pair | Contacts in the primitive cell | Mean length (Å) | Static variance (Å²) | Thermal σ² at 20 K (Å²) | At 300 K | Range of lengths (Å) | Range of σ² at 300 K |
| --- | --- | --- | --- | --- | --- | --- | --- |
| Fe–O | 4 | 1.892 | 0.0000 | 0.0024 | 0.0031 | 1.892 to 1.892 | 0.0031 to 0.0031 |
| Pd–O | 12 | 2.010 | 0.0002 | 0.0024 | 0.0032 | 1.995 to 2.031 | 0.0030 to 0.0035 |
| Fe–F | 52 | 1.928 | 0.0007 | 0.0027 | 0.0037 | 1.876 to 1.973 | 0.0029 to 0.0046 |
| Pd–F | 4 | 1.988 | 0.0000 | 0.0023 | 0.0030 | 1.988 to 1.988 | 0.0030 to 0.0030 |

The atoms' vibrations in S3, where β is the reduced partition function ratio for a nominal isotope one unit heavier than the element's mean mass
| Element | Kinetic energy at 300 K (meV) | Mean force constant (N/m) | 1000 ln β per mass unit at 300 K | At 600 K |
| --- | --- | --- | --- | --- |
| O | 56.44 | 249 | 40.18 | 10.87 |
| F | 46.45 | 125 | 14.84 | 3.93 |
| Fe | 45.31 | 307 | 4.45 | 1.16 |
| Pd | 41.62 | 250 | 1.02 | 0.26 |

Limits and warnings
The motion is harmonic, so the peaks are symmetric. These values have no error bar of their own.
For these phonons DFT's structure of S3 was relaxed afresh in the learned potential, which changed it by 2.0% in volume and up to 0.83 Å in an atom's place. The phonons are those of the result, which can differ from the search's structure too.
In the learned potential S3 doesn't keep DFT's structure (P-1). Relaxed and then shaken, it falls by a further 1.1 meV per atom to a distorted one (C2/c), and its phonons are those of that structure.
The potential has no spins, so magnetic order, its heat capacity and its coupling to the lattice are left out.
No separate long-range electric term is added to the phonons, so the splitting of longitudinal from transverse optical modes is missing at Γ and rough near it.

Wall time and hardware
The phonons, the pair distributions and the neutron spectra together, in the learned potential, for S3 (50 atoms in the cell): 100 s on one H100 and 20 CPU cores, both shared with up to five other calculations.


Relaxed in the learned potential, S3 has the same structure as S1 and S4, with no atom over 0.01 Å from its counterpart. So these
  values are that one structure's, and can't tell those polymorphs apart.